# Phonons of S326 in DFT: Cr2SnCl10

Calculated with VASP (r²SCAN+rVV10) and phonopy.

## The displacements

| Run | Atom | Displacement (Å) | Energy above the undisplaced cell (meV) | Restoring force over displacement (eV/Å²) | Electronic steps |
| --- | --- | --- | --- | --- | --- |
| 1 | Cl 1 | −0.0031 0.0140 0.0139 | 1.30 | 6.349 | 25 |
| 2 | Cl 1 | −0.0175 0.0097 0.0000 | 0.62 | 2.883 | 25 |
| 3 | Cl 1 | 0.0012 −0.0149 0.0133 | 1.30 | 6.279 | 25 |
| 4 | Cl 6 | −0.0031 0.0140 0.0139 | 1.24 | 6.515 | 25 |
| 5 | Cl 6 | −0.0175 0.0097 0.0000 | 0.42 | 2.704 | 25 |
| 6 | Cl 6 | 0.0012 −0.0149 0.0133 | 1.23 | 5.961 | 25 |
| 7 | Cl 16 | −0.0031 0.0140 0.0139 | 0.80 | 3.630 | 25 |
| 8 | Cl 16 | −0.0175 0.0097 0.0000 | 2.46 | 12.684 | 24 |
| 9 | Cl 16 | 0.0012 −0.0149 0.0133 | 1.11 | 5.486 | 25 |
| 10 | Cl 21 | −0.0031 0.0140 0.0139 | 0.86 | 4.472 | 25 |
| 11 | Cl 21 | −0.0175 0.0097 0.0000 | 1.69 | 8.235 | 25 |
| 12 | Cl 21 | 0.0012 −0.0149 0.0133 | 1.76 | 9.109 | 25 |
| 13 | Cl 26 | −0.0031 0.0140 0.0139 | 1.70 | 7.838 | 25 |
| 14 | Cl 26 | −0.0175 0.0097 0.0000 | 1.69 | 8.339 | 25 |
| 15 | Cl 26 | 0.0012 −0.0149 0.0133 | 0.93 | 5.248 | 25 |
| 16 | Cr 51 | −0.0031 0.0140 0.0139 | 2.67 | 13.883 | 24 |
| 17 | Cr 51 | −0.0175 0.0097 0.0000 | 2.86 | 14.740 | 25 |
| 18 | Cr 51 | 0.0012 −0.0149 0.0133 | 2.68 | 13.479 | 25 |
| 19 | Sn 61 | −0.0031 0.0140 0.0139 | 2.86 | 14.316 | 25 |
| 20 | Sn 61 | −0.0175 0.0097 0.0000 | 4.44 | 22.240 | 25 |
| 21 | Sn 61 | 0.0012 −0.0149 0.0133 | 2.99 | 14.939 | 24 |
| 22 | Cl 1 | 0.0031 −0.0140 −0.0139 | 1.20 | 6.097 | 24 |
| 23 | Cl 1 | 0.0175 −0.0097 −0.0000 | 0.55 | 2.937 | 25 |
| 24 | Cl 1 | −0.0012 0.0149 −0.0133 | 1.26 | 6.463 | 25 |
| 25 | Cl 6 | 0.0031 −0.0140 −0.0139 | 1.31 | 6.272 | 25 |
| 26 | Cl 6 | 0.0175 −0.0097 −0.0000 | 0.65 | 2.707 | 26 |
| 27 | Cl 6 | −0.0012 0.0149 −0.0133 | 1.19 | 6.168 | 25 |
| 28 | Cl 16 | 0.0031 −0.0140 −0.0139 | 0.65 | 3.624 | 25 |
| 29 | Cl 16 | 0.0175 −0.0097 −0.0000 | 2.41 | 11.652 | 25 |
| 30 | Cl 16 | −0.0012 0.0149 −0.0133 | 1.11 | 5.615 | 25 |
| 31 | Cl 21 | 0.0031 −0.0140 −0.0139 | 0.92 | 4.445 | 25 |
| 32 | Cl 21 | 0.0175 −0.0097 −0.0000 | 1.72 | 8.781 | 25 |
| 33 | Cl 21 | −0.0012 0.0149 −0.0133 | 1.81 | 8.719 | 25 |
| 34 | Cl 26 | 0.0031 −0.0140 −0.0139 | 1.50 | 8.135 | 25 |
| 35 | Cl 26 | 0.0175 −0.0097 −0.0000 | 1.75 | 8.853 | 25 |
| 36 | Cl 26 | −0.0012 0.0149 −0.0133 | 1.15 | 5.187 | 25 |
| 37 | Cr 51 | 0.0031 −0.0140 −0.0139 | 2.94 | 14.058 | 25 |
| 38 | Cr 51 | 0.0175 −0.0097 −0.0000 | 3.05 | 14.748 | 25 |
| 39 | Cr 51 | −0.0012 0.0149 −0.0133 | 2.72 | 13.486 | 25 |
| 40 | Sn 61 | 0.0031 −0.0140 −0.0139 | 2.87 | 14.320 | 25 |
| 41 | Sn 61 | 0.0175 −0.0097 −0.0000 | 4.45 | 22.227 | 25 |
| 42 | Sn 61 | −0.0012 0.0149 −0.0133 | 2.98 | 14.932 | 25 |

## The run that the report quotes

```
DAV:  19    -0.664908886117E+03   -0.68718E-04   -0.10200E-03  2784   0.242E-01    0.769E-02
DAV:  20    -0.664908911176E+03   -0.25059E-04   -0.20684E-04  2696   0.106E-01    0.418E-02
DAV:  21    -0.664908941683E+03   -0.30507E-04   -0.82669E-05  2304   0.511E-02    0.205E-02
DAV:  22    -0.664908949369E+03   -0.76858E-05   -0.13471E-05  1592   0.321E-02    0.116E-02
DAV:  23    -0.664908964935E+03   -0.15567E-04   -0.30839E-06  1192   0.211E-02    0.662E-03
DAV:  24    -0.664908973486E+03   -0.85504E-05   -0.30511E-06  1160   0.179E-02    0.255E-03
DAV:  25    -0.664908973853E+03   -0.36767E-06   -0.21009E-06  1088   0.176E-02
   1 F= -.66490897E+03 E0= -.66490897E+03  d E =-.375493E-12  mag=    30.0000
```

```
  FREE ENERGIE OF THE ION-ELECTRON SYSTEM (eV)
  ---------------------------------------------------
  free  energy   TOTEN  =      -664.90897385 eV

  energy  without entropy=     -664.90897385  energy(sigma->0) =     -664.90897385
 POSITION                                       TOTAL-FORCE (eV/Angst)
 -----------------------------------------------------------------------------------
     -3.04563      0.07057     14.98439        -0.012799     -0.003998      0.010177
     -6.01002     -2.48805      6.46682         0.003331      0.002758     -0.000115
    -10.87577      3.55637      6.47343         0.001991      0.000080     -0.001572
     -4.91026      3.55970      6.46983         0.001360      0.000162     -0.000262
     -9.77600      9.60412      6.47644         0.003064      0.000304     -0.001294
     -3.01111     -1.04291     11.34819        -0.012491      0.007426      0.000628
     -7.87685      5.00151     11.35480        -0.004986      0.002537     -0.002566
     -1.91134      5.00484     11.35120        -0.006623      0.000551     -0.000565
     -4.87573      2.44622      2.83363        -0.005552      0.001895     -0.002336
     -8.97662     -1.04624     11.35179        -0.005013      0.001400     -0.000475
     -7.09201      2.66102     14.21231         0.007011     -0.000852     -0.000352
    -10.05640      0.10240      5.69474        -0.001142      0.003381      0.002953
     -4.09089      0.10573      5.69114         0.007038     -0.001798      0.001792
     -8.95664      6.15015      5.69775         0.006124     -0.001599      0.000020
     -2.99113      6.15348      5.69415         0.005150     -0.002633      0.001886
     -6.16693     -0.54626     13.20417         0.000092     -0.003506     -0.003286
    -11.03268      5.49816     13.21078        -0.162830      0.109273     -0.036386
     -3.16581     -3.10154      4.68300        -0.000404     -0.004282     -0.001861
     -8.03156      2.94288      4.68961        -0.004494     -0.003132     -0.003466
     -2.06605      2.94621      4.68601        -0.003863     -0.003317     -0.003248
     -2.09948     -5.44274      7.41672         0.001740      0.000569      0.001811
     -6.96523      0.60168      7.42333         0.000237     -0.000977      0.003894
     -0.99972      0.60501      7.41973         0.001962     -0.001149      0.002434
     -5.86546      6.64943      7.42634         0.001322     -0.001010      0.002825
     -9.96634      3.15697     15.94450         0.001409     -0.001743      0.004195
     -3.98051      1.02064      8.86571        -0.004830     -0.006549     -0.001089
     -8.84625      7.06506      8.87232        -0.003872     -0.009664     -0.000232
     -2.88074      7.06839      8.86872        -0.004390     -0.008796     -0.000509
     -5.08027     -5.02711      8.86270        -0.003574     -0.009327     -0.000481
     -9.94601      1.01731      8.86931        -0.005439     -0.010324     -0.001203
     -6.88747     10.13435      8.18324         0.004617      0.008698      0.000891
     -9.08700     -1.96115      8.17722         0.003289      0.011740      0.000249
     -3.12149     -1.95782      8.17362         0.003321      0.008425     -0.000182
     -7.98724      4.08660      8.18023         0.004705      0.008770      0.000652
     -2.02173      4.08993      8.17663         0.004069      0.009840      0.000607
     -6.10228     -1.54219      9.61960        -0.002096      0.001416     -0.003073
    -10.96803      4.50223      9.62621        -0.000785      0.002499     -0.005018
     -5.00252      4.50556      9.62261        -0.000873      0.000166     -0.002705
     -9.86826     10.54998      9.62922        -0.000965      0.001233     -0.003894
     -2.00140      1.95027      1.10144        -0.000532      0.000764     -0.004254
     -7.05748      1.54754     10.57611        -0.000155      0.001455      0.001421
     -1.09198      1.55087     10.57251        -0.017225     -0.004617      0.011482
     -5.95772      7.59529     10.57912        -0.000838     -0.001051      0.000287
     -8.92211      5.03667      2.06155        -0.002209     -0.000468      0.001012
     -2.19174     -4.49688     10.56950        -0.002037     -0.000764     -0.000290
     -3.93618      2.16436     12.35633        -0.170770      0.127024     -0.034517
     -8.80193      8.20878     12.36294         0.007998      0.002292      0.003093
     -0.93507     -0.39092      3.83516         0.004011      0.002549      0.002941
     -5.80081      5.65350      3.84177         0.003441      0.002845      0.002788
     -9.90169      2.16103     12.35993         0.007511      0.001559      0.003928
     -0.17952     -6.75567      7.69037         0.004672      0.007280      0.012371
     -5.04527     -0.71125      7.69698        -0.006224     -0.002623      0.005537
     -9.91101      5.33316      7.70359        -0.005625      0.003753      0.008533
     -3.94550      5.33649      7.69999        -0.003119      0.001732      0.002823
     -8.81125     11.38091      7.70660        -0.007999      0.003023      0.008748
     -8.02224     -0.22925      9.34595         0.004845     -0.005349     -0.009589
     -2.05673     -0.22592      9.34235         0.011199     -0.000065      0.001911
     -6.92248      5.81849      9.34896         0.002239     -0.000254     -0.005402
    -11.78822     11.86291      9.35557         0.006079     -0.003243     -0.010151
     -3.15649     -6.27367      9.33934         0.001839     -0.002613     -0.003305
     -2.08627      0.82046     12.77847         0.369196     -0.251257      0.037276
     -5.03319     -1.74790      4.26088        -0.012039      0.002567     -0.000414
     -9.89894      4.29652      4.26749         0.001575      0.002154      0.002746
     -3.93343      4.29985      4.26389         0.001454      0.002671      0.002701
     -8.03431      0.80739     12.78205        -0.012098      0.002167     -0.000522
 -----------------------------------------------------------------------------------
    total drift:                               -0.000269      0.000445     -0.000563
```

## Frequencies at the wave vectors that the supercell holds, in THz

(−0.200, −0.400, 0.200): 1.32 1.55 1.73 1.91 2.03 2.51 2.91 3.21 3.53 3.63 3.76 3.98 4.02 4.36 4.54 4.78 4.91 5.35 5.56 5.65 6.09 6.66 7.13 7.28 7.42 7.51 7.81 7.98 8.33 8.69 8.75 9.33 9.40 9.62 9.97 10.12 10.65 10.96 11.31

(0.400, −0.200, −0.400): 1.45 1.60 1.70 2.19 2.33 2.41 3.03 3.27 3.57 3.79 3.84 3.95 3.98 4.41 4.49 4.66 4.77 5.36 5.38 5.73 5.86 6.70 7.13 7.29 7.33 7.58 7.76 8.07 8.21 8.64 8.70 9.30 9.54 9.64 9.93 10.35 10.81 10.88 11.49

Further known sources of error: the phonons' missing dipole–dipole term.
